# A search for the first reaction for S3: Na4Li4In5Cu5P6

Its self-consistent runs, the preliminary ones and those for corrections included. Energies and band edges depend on the cutoff and k-points, and different programs and functionals share no zero
| Program | Functional | Cutoff (eV) | Cell | Å³/atom | k-points | Energy (eV) | Pressure (GPa) | Largest force (eV/Å) |
| --- | --- | --- | --- | --- | --- | --- | --- | --- |
| VASP | r2scan+rvv10 (spin) | 500 | Cu4In2 | 14.629 | 8 | −87.20751 |  | 0.0000 |
| VASP | r2scan+rvv10 | 600 | Cu4In2 | 14.437 | 10 | −87.00006 | −0.162 | 0.0000 |
| VASP | r2scan+rvv10 (spin) | 500 | Cu4In2 | 14.437 | 20 | −86.89046 |  | 0.0000 |
| VASP | r2scan+rvv10 | 500 | Cu4In2 | 14.437 | 20 | −86.89046 |  | 0.0000 |
| VASP | r2scan+rvv10 | 600 | Cu4In2 | 14.437 | 29 | −86.88613 | −0.114 | 0.0000 |
| VASP | r2scan+rvv10 (spin) | 500 | In1P1 | 25.702 | 10 | −31.77505 |  | 0.0000 |
| VASP | r2scan+rvv10 | 600 | In1P1 | 25.498 | 10 | −31.77584 | −0.016 | 0.0000 |
| VASP | r2scan+rvv10 | 600 | In1P1 | 25.498 | 20 | −31.80353 | −0.022 | 0.0000 |
| VASP | r2scan+rvv10 (spin) | 500 | Na1Cu2P2 | 14.869 | 12 | −43.94650 |  | 0.0308 |
| VASP | r2scan+rvv10 | 600 | Na1Cu2P2 | 14.674 | 21 | −44.04420 | 0.034 | 0.0238 |
| VASP | r2scan+rvv10 (spin) | 500 | Na1Cu2P2 | 14.674 | 48 | −44.00788 |  | 0.0547 |
| VASP | r2scan+rvv10 | 500 | Na1Cu2P2 | 14.674 | 48 | −44.00788 |  | 0.0544 |
| VASP | r2scan+rvv10 | 600 | Na1Cu2P2 | 14.674 | 66 | −44.00413 | 0.060 | 0.0382 |
| VASP | r2scan+rvv10 (spin) | 500 | In2Li6P4 | 18.041 | 6 | −112.70128 |  | 0.0139 |
| VASP | r2scan+rvv10 | 600 | In2Li6P4 | 17.920 | 5 | −112.56325 | 0.021 | 0.0025 |
| VASP | r2scan+rvv10 | 600 | In2Li6P4 | 17.920 | 18 | −112.73897 | −0.184 | 0.0499 |
| VASP | r2scan+rvv10 (spin) | 500 | Na8Li4In4P8 | 20.996 | 6 | −217.02266 |  | 0.0739 |
| VASP | r2scan+rvv10 | 600 | Na8Li4In4P8 | 20.670 | 5 | −216.82774 | −0.002 | 0.0104 |
| VASP | r2scan+rvv10 | 600 | Na8Li4In4P8 | 20.670 | 14 | −217.11975 | −0.033 | 0.0659 |
| VASP | r2scan+rvv10 | 600 | C1O2 | 650.000 | 1 | −25.19197 | −0.000 | 0.0070 |
| VASP | r2scan+rvv10 | 600 | C1O2 | 650.000 | 1 | −25.19197 | −0.000 | 0.0072 |
| VASP | r2scan+rvv10 (spin) | 500 | C4O8 | 17.268 | 4 | −101.83379 |  | 0.3835 |
| VASP | r2scan+rvv10 | 600 | C4O8 | 13.412 | 4 | −102.13509 | −0.075 | 0.0238 |
| VASP | r2scan+rvv10 | 600 | C4O8 | 13.446 | 4 | −102.13466 | −0.008 | 0.0006 |
| VASP | r2scan+rvv10 | 600 | C4O8 | 13.446 | 15 | −102.13500 | −0.185 | 0.0004 |
| VASP | r2scan+rvv10 (spin) | 500 | C4O8 | 14.733 | 6 | −102.00402 |  | 0.3249 |
| VASP | r2scan+rvv10 | 600 | C4O8 | 13.441 | 4 | −102.13432 | −0.039 | 0.0099 |
| VASP | r2scan+rvv10 | 600 | C4O8 | 13.441 | 15 | −102.13514 | −0.208 | 0.0097 |
| VASP | r2scan+rvv10 (spin) | 500 | C2O4 | 14.759 | 18 | −50.96311 |  | 0.3321 |
| VASP | r2scan+rvv10 | 600 | C2O4 | 13.429 | 15 | −51.01568 | −0.078 | 0.0307 |
| VASP | r2scan+rvv10 | 600 | C2O4 | 13.429 | 60 | −51.01582 | −0.232 | 0.0301 |
| VASP | r2scan+rvv10 (spin) | 500 | Li6P2O8 | 9.560 | 12 | −130.10770 |  | 0.0732 |
| VASP | r2scan+rvv10 | 600 | Li6P2O8 | 9.485 | 10 | −130.15363 | 0.030 | 0.0209 |
| VASP | r2scan+rvv10 | 600 | Li6P2O8 | 9.485 | 36 | −130.15378 | 0.026 | 0.0209 |
